# A search for the whole electrode reaction for S1: TiBe2Se3O10

Its self-consistent runs, the preliminary ones and those for corrections included. Energies and band edges depend on the cutoff and k-points, and different programs and functionals share no zero
| Program | Functional | Cutoff (eV) | Cell | Å³/atom | k-points | Energy (eV) | Pressure (GPa) | Largest force (eV/Å) |
| --- | --- | --- | --- | --- | --- | --- | --- | --- |
| VASP | r2scan+rvv10 (spin) | 500 | Be2O2 | 6.847 | 24 | −32.26271 |  | 0.0221 |
| VASP | r2scan+rvv10 | 600 | Be2O2 | 6.851 | 21 | −32.26701 | −0.002 | 0.0005 |
| VASP | r2scan+rvv10 | 600 | Be2O2 | 6.851 | 64 | −32.26726 | −0.002 | 0.0002 |
| VASP | r2scan+rvv10 (spin) | 500 | Be8Se8O24 | 12.092 | 8 | −353.24412 |  | 0.1987 |
| VASP | r2scan+rvv10 | 600 | Be8Se8O24 | 11.715 | 5 | −353.33389 | −0.006 | 0.0096 |
| VASP | r2scan+rvv10 | 600 | Be8Se8O24 | 11.715 | 16 | −353.33466 | −0.020 | 0.0093 |
| VASP | r2scan+rvv10 (spin) | 500 | Ti2Se4O12 | 14.194 | 9 | −185.84056 |  | 0.1159 |
| VASP | r2scan+rvv10 | 600 | Ti2Se4O12 | 13.740 | 7 | −185.91807 | 0.040 | 0.0186 |
| VASP | r2scan+rvv10 | 600 | Ti2Se4O12 | 13.740 | 32 | −185.92075 | 0.084 | 0.0210 |
| VASP | r2scan+rvv10 (spin) | 500 | Ti2Be4 | 10.993 | 8 | −48.59624 |  | 0.0000 |
| VASP | r2scan+rvv10 (spin) | 600 | Ti2Be4 | 11.041 | 10 | −48.68868 | 0.008 | 0.0000 |
| VASP | r2scan+rvv10 | 500 | Ti2Be4 | 11.041 | 20 | −48.20530 |  | 0.0000 |
| VASP | r2scan+rvv10 (spin) | 500 | Ti2Be4 | 11.041 | 20 | −48.63560 |  | 0.0000 |
| VASP | r2scan+rvv10 (spin) | 500 | Ti2Be4 | 11.041 | 20 | −48.20530 |  | 0.0000 |
| VASP | r2scan+rvv10 (spin) | 500 | Ti4Be8 | 11.041 | 35 | −96.97437 |  | 0.2572 |
| VASP | r2scan+rvv10 (spin) | 500 | Ti2Be4 | 11.041 | 29 | −48.63865 |  | 0.0000 |
| VASP | r2scan+rvv10 (spin) | 500 | Ti4Be8 | 11.041 | 35 | −96.59609 |  | 0.2501 |
| VASP | r2scan+rvv10 (spin) | 600 | Ti2Be4 | 11.041 | 35 | −48.67872 | 0.224 | 0.0000 |
| VASP | r2scan+rvv10 (spin) | 500 | Li2O1 | 7.961 | 16 | −19.90133 |  | 0.0000 |
| VASP | r2scan+rvv10 | 600 | Li2O1 | 7.968 | 10 | −19.90801 | 0.002 | 0.0000 |
| VASP | r2scan+rvv10 | 600 | Li2O1 | 7.968 | 35 | −19.90823 | 0.003 | 0.0000 |
| VASP | r2scan+rvv10 (spin) | 500 | Li2Se1 | 17.959 | 10 | −26.54861 |  | 0.0000 |
| VASP | r2scan+rvv10 | 600 | Li2Se1 | 17.710 | 8 | −26.54874 | −0.004 | 0.0000 |
| VASP | r2scan+rvv10 | 600 | Li2Se1 | 17.710 | 20 | −26.55889 | −0.231 | 0.0000 |
| VASP | r2scan+rvv10 (spin) | 500 | Ti12O6 | 12.127 | 10 | −249.95368 |  | 0.3305 |
| VASP | r2scan+rvv10 | 600 | Ti12O6 | 11.984 | 12 | −250.18114 | 0.026 | 0.0116 |
| VASP | r2scan+rvv10 (spin) | 500 | Ti12O6 | 11.984 | 28 | −250.03801 |  | 0.0626 |
| VASP | r2scan+rvv10 | 500 | Ti12O6 | 11.984 | 28 | −250.03801 |  | 0.0619 |
| VASP | r2scan+rvv10 | 600 | Ti12O6 | 11.984 | 50 | −250.17151 | 0.028 | 0.0379 |
| VASP | r2scan+rvv10 (spin) | 500 | Li4Be2O4 | 7.728 | 12 | −72.11265 |  | 0.0551 |
| VASP | r2scan+rvv10 | 600 | Li4Be2O4 | 7.703 | 12 | −72.13195 | 0.005 | 0.0066 |
| VASP | r2scan+rvv10 | 600 | Li4Be2O4 | 7.703 | 30 | −72.13214 | 0.010 | 0.0063 |
| VASP | r2scan+rvv10 (spin) | 500 | Li16O8 | 7.962 | 12 | −159.20865 |  | 0.0279 |
| VASP | r2scan+rvv10 | 600 | Li16O8 | 7.965 | 8 | −159.26018 | −0.021 | 0.0316 |
| VASP | r2scan+rvv10 | 600 | Li16O8 | 7.965 | 27 | −159.26097 | −0.023 | 0.0314 |
| VASP | r2scan+rvv10 (spin) | 500 | Li8Be2O6 | 8.221 | 26 | −111.77786 |  | 0.0921 |
| VASP | r2scan+rvv10 | 600 | Li8Be2O6 | 8.226 | 14 | −111.81564 | 0.030 | 0.0259 |
| VASP | r2scan+rvv10 | 600 | Li8Be2O6 | 8.226 | 85 | −111.81580 | 0.032 | 0.0259 |
| VASP | r2scan+rvv10 (spin) | 500 | Ti6Be2O2 | 12.257 | 15 | −122.64150 |  | 0.4636 |
| VASP | r2scan+rvv10 | 600 | Ti6Be2O2 | 12.283 | 23 | −122.81892 | 0.042 | 0.0192 |
| VASP | r2scan+rvv10 (spin) | 500 | Ti6Be2O2 | 12.283 | 50 | −122.73530 |  | 0.1230 |
| VASP | r2scan+rvv10 | 500 | Ti6Be2O2 | 12.283 | 50 | −122.73530 |  | 0.1226 |
| VASP | r2scan+rvv10 | 600 | Ti6Be2O2 | 12.283 | 88 | −122.81126 | 0.095 | 0.1086 |
